# The linear electro-optic effect: Sr3Sn2Mo7O28, polymorph F1

The nominal charges in Sr3Sn2Mo7O28 are Sr +2, Sn +4, Mo +6 and O -2.

## Ordering F1-1 (P1)

It stands for 83% of the polymorph at 300 K. Its modes are its own, so what follows isn't averaged with other orderings.

The modes are from r²SCAN+rVV10, and the response to a field from r²SCAN, in our DFT code.

A field changes the inverse of ε∞ by r times the field, which is the linear electro-optic effect. In a field too fast for the crystal to change its shape, r has two parts. The electrons' is −4d/n⁴ along a principal axis, from the second-harmonic tensor d that was calculated with the piezoelectricity. In pm/V, with the light's pairs xx, yy, zz, yz, xz and xy as rows and the field along x, y and z as columns, it is:

```
 1.181   0.170   0.287
 0.182   0.980   0.056
-0.239  -0.179   0.043
-0.019   0.055  -0.167
 0.309  -0.021  -0.223
 0.174   0.186  -0.017
```

The ions' part comes from modes that both carry a dipole p and have a Raman tensor R. A field E moves the mode by p·E/ω², which changes ε∞ by 4πR/V times that. The dipoles and tensors are those calculated for the infrared and Raman spectra. Each mode gives the following to r₁₁, the largest entry of the whole, and to its own largest entry, in pm/V:

| cm⁻¹ | Symmetry | Size of p (e/√amu) | Size of R (Å²/√amu) | To r₁₁ | Its largest |
| --- | --- | --- | --- | --- | --- |
| 58.0 | A | 0.3183 | 0.309 | -0.0551 | 0.4973 |
| 66.5 | A | 0.0703 | 0.203 | -0.0020 | 0.0652 |
| 74.2 | A | 0.0478 | 0.245 | -0.0026 | 0.0221 |
| 77.9 | A | 0.0851 | 0.445 | -0.1208 | 0.1269 |
| 87.3 | A | 0.1748 | 0.413 | 0.0686 | 0.2073 |
| 88.8 | A | 0.1833 | 0.590 | 0.2576 | 0.2916 |
| 94.1 | A | 0.2763 | 0.711 | 0.0143 | 0.5161 |
| 97.4 | A | 0.1453 | 0.375 | 0.0111 | 0.1322 |
| 100.7 | A | 0.2077 | 0.391 | 0.0133 | 0.1571 |
| 105.3 | A | 0.1628 | 0.336 | -0.0066 | 0.0815 |
| 110.7 | A | 0.3260 | 0.682 | 0.3711 | 0.3711 |
| 113.5 | A | 0.1811 | 1.053 | 0.1100 | 0.3403 |
| 122.2 | A | 0.1749 | 0.999 | 0.1005 | 0.2647 |
| 127.0 | A | 0.2482 | 0.726 | 0.0644 | 0.2259 |
| 129.9 | A | 0.3084 | 1.284 | 0.2242 | 0.5719 |
| 130.5 | A | 0.1257 | 0.718 | 0.0360 | 0.0944 |
| 133.1 | A | 0.3065 | 0.663 | -0.0414 | 0.2187 |
| 142.6 | A | 0.3219 | 1.231 | 0.2666 | 0.4887 |
| 150.0 | A | 0.3993 | 0.712 | 0.0181 | 0.2532 |
| 151.4 | A | 0.2691 | 0.986 | 0.1673 | 0.1673 |
| 153.2 | A | 0.2297 | 1.155 | 0.2078 | 0.2078 |
| 158.1 | A | 0.4363 | 0.562 | 0.1841 | 0.2049 |
| 164.3 | A | 0.2791 | 0.747 | -0.0126 | 0.2626 |
| 167.7 | A | 0.1799 | 0.504 | 0.0100 | 0.0512 |
| 168.2 | A | 0.3202 | 0.793 | 0.0158 | 0.1974 |
| 170.9 | A | 0.5258 | 1.376 | 0.0773 | 0.6738 |
| 178.1 | A | 0.2678 | 1.142 | -0.0913 | 0.2499 |
| 179.9 | A | 0.1103 | 1.042 | 0.0526 | 0.0562 |
| 180.9 | A | 0.3402 | 0.888 | -0.0203 | 0.1538 |
| 186.2 | A | 0.4557 | 0.903 | 0.3161 | 0.3161 |
| 196.8 | A | 0.5442 | 0.944 | 0.1205 | 0.1907 |
| 200.4 | A | 0.3104 | 0.608 | -0.0065 | 0.0734 |
| 203.5 | A | 0.1840 | 1.575 | -0.0036 | 0.1713 |
| 206.1 | A | 0.4424 | 1.704 | 0.1455 | 0.3346 |
| 214.1 | A | 0.7914 | 1.357 | 0.4864 | 0.4864 |
| 218.7 | A | 0.0913 | 1.549 | 0.0254 | 0.0546 |
| 220.6 | A | 0.3570 | 1.541 | -0.0047 | 0.2398 |
| 225.8 | A | 0.2771 | 1.279 | 0.1082 | 0.1082 |
| 228.8 | A | 0.1191 | 0.702 | 0.0024 | 0.0378 |
| 235.1 | A | 0.1350 | 1.021 | -0.0007 | 0.0643 |
| 239.0 | A | 0.1477 | 0.678 | 0.0280 | 0.0280 |
| 240.6 | A | 0.9268 | 1.475 | 0.3932 | 0.3932 |
| 242.9 | A | 0.3665 | 1.182 | 0.0685 | 0.1318 |
| 244.8 | A | 0.2256 | 1.602 | 0.1054 | 0.1054 |
| 250.0 | A | 0.3210 | 1.110 | 0.0020 | 0.0990 |
| 260.0 | A | 0.4610 | 0.862 | 0.0275 | 0.1129 |
| 261.8 | A | 0.3123 | 1.869 | -0.0050 | 0.1612 |
| 264.9 | A | 0.4842 | 1.302 | -0.0460 | 0.1932 |
| 276.3 | A | 0.5038 | 1.790 | 0.3068 | 0.3068 |
| 276.9 | A | 0.1911 | 0.800 | 0.0094 | 0.0278 |
| 278.3 | A | 0.4196 | 1.698 | 0.0226 | 0.1261 |
| 286.2 | A | 0.6907 | 2.819 | 0.6115 | 0.6115 |
| 291.4 | A | 0.3702 | 1.403 | 0.0709 | 0.1220 |
| 298.1 | A | 0.4082 | 1.452 | 0.0394 | 0.1196 |
| 304.0 | A | 0.9233 | 1.741 | -0.0129 | 0.3908 |
| 304.9 | A | 0.3609 | 1.012 | -0.0480 | 0.0760 |
| 310.6 | A | 0.2218 | 1.430 | 0.0171 | 0.0510 |
| 314.2 | A | 0.2333 | 2.166 | 0.0109 | 0.0647 |
| 315.4 | A | 0.3440 | 1.343 | 0.0994 | 0.0994 |
| 325.5 | A | 0.7427 | 2.528 | 0.3095 | 0.3095 |
| 327.3 | A | 0.3647 | 1.417 | 0.0227 | 0.1039 |
| 334.7 | A | 0.2295 | 1.063 | 0.0472 | 0.0472 |
| 336.0 | A | 0.3094 | 2.014 | 0.0035 | 0.1358 |
| 343.7 | A | 0.1778 | 1.749 | -0.0039 | 0.0401 |
| 345.4 | A | 0.5235 | 1.423 | -0.0451 | 0.0585 |
| 352.9 | A | 0.5048 | 1.127 | -0.0090 | 0.0668 |
| 363.8 | A | 0.0965 | 1.662 | -0.0011 | 0.0176 |
| 367.7 | A | 0.3642 | 1.947 | 0.0093 | 0.0690 |
| 372.0 | A | 0.4187 | 2.977 | 0.1016 | 0.1288 |
| 377.9 | A | 0.1795 | 2.898 | 0.0271 | 0.0620 |
| 379.8 | A | 0.1774 | 1.824 | -0.0363 | 0.0398 |
| 386.0 | A | 0.7465 | 1.905 | 0.0794 | 0.1564 |
| 388.1 | A | 0.4567 | 2.301 | 0.0304 | 0.0917 |
| 392.5 | A | 0.3155 | 2.237 | 0.0014 | 0.0760 |
| 402.1 | A | 0.2549 | 1.712 | 0.0160 | 0.0553 |
| 407.1 | A | 0.2357 | 2.707 | -0.0156 | 0.0517 |
| 416.0 | A | 0.2728 | 1.623 | 0.0493 | 0.0493 |
| 422.0 | A | 0.2340 | 1.867 | -0.0023 | 0.0286 |
| 426.2 | A | 0.3933 | 2.042 | 0.0163 | 0.1040 |
| 434.2 | A | 0.2936 | 2.178 | -0.0165 | 0.0376 |
| 438.3 | A | 0.5653 | 1.782 | -0.0442 | 0.0847 |
| 453.0 | A | 0.3666 | 1.728 | 0.0024 | 0.0839 |
| 464.5 | A | 0.4072 | 2.736 | -0.0667 | 0.0811 |
| 470.1 | A | 0.8633 | 2.573 | 0.0367 | 0.2582 |
| 474.0 | A | 0.5696 | 5.166 | 0.2510 | 0.2510 |
| 486.9 | A | 0.8260 | 3.507 | 0.3223 | 0.3223 |
| 487.7 | A | 0.4829 | 3.753 | 0.0421 | 0.1492 |
| 507.3 | A | 0.9461 | 3.078 | -0.1082 | 0.1817 |
| 511.0 | A | 0.7022 | 2.510 | -0.0444 | 0.1250 |
| 534.7 | A | 0.6883 | 1.331 | 0.0073 | 0.0677 |
| 573.6 | A | 1.1040 | 2.533 | 0.0070 | 0.2170 |
| 614.2 | A | 0.5131 | 2.768 | 0.0206 | 0.0806 |
| 639.4 | A | 0.6756 | 3.183 | 0.0592 | 0.1357 |
| 649.8 | A | 0.8299 | 1.867 | -0.0183 | 0.0779 |
| 674.4 | A | 1.0225 | 3.828 | 0.1729 | 0.1729 |
| 690.2 | A | 1.5585 | 3.255 | 0.0127 | 0.2679 |
| 715.5 | A | 1.1763 | 4.535 | 0.0135 | 0.2421 |
| 734.8 | A | 1.5717 | 4.934 | 0.0000 | 0.3531 |
| 748.2 | A | 1.8107 | 2.577 | 0.0051 | 0.1373 |
| 760.9 | A | 0.7124 | 5.324 | -0.0172 | 0.1353 |
| 767.4 | A | 1.3692 | 2.208 | 0.0142 | 0.0953 |
| 800.3 | A | 1.7984 | 5.331 | 0.3659 | 0.3659 |
| 814.2 | A | 0.8534 | 4.791 | 0.0698 | 0.0698 |
| 833.5 | A | 1.1895 | 6.604 | 0.0907 | 0.1405 |
| 841.1 | A | 0.7034 | 8.917 | -0.0286 | 0.1698 |
| 846.7 | A | 0.3325 | 5.204 | 0.0276 | 0.0298 |
| 854.4 | A | 1.1645 | 3.483 | 0.0755 | 0.1218 |
| 882.1 | A | 0.2437 | 8.991 | -0.0311 | 0.0471 |
| 885.9 | A | 0.5516 | 3.694 | 0.0170 | 0.0414 |
| 898.0 | A | 0.9277 | 3.747 | -0.0005 | 0.0613 |
| 912.2 | A | 0.7140 | 3.451 | -0.0035 | 0.0857 |
| 925.0 | A | 0.4663 | 2.834 | 0.0023 | 0.0460 |
| 926.6 | A | 0.3982 | 5.093 | 0.0057 | 0.0614 |
| 942.9 | A | 0.5967 | 5.071 | 0.0120 | 0.0786 |
| 953.2 | A | 0.4379 | 4.177 | -0.0125 | 0.0410 |
| 966.0 | A | 0.1468 | 10.018 | -0.0264 | 0.0264 |
| 989.5 | A | 0.5125 | 6.365 | 0.0575 | 0.0597 |

Together with the electrons' part, the tensor at zero strain is:

```
 7.862   1.196   2.139
 1.493   3.439   0.376
 0.165  -0.786   1.069
-0.031   0.226  -0.159
 1.406   0.547  -0.284
 0.932   1.233  -0.064
```

So r₁₁ is 1.181 from the electrons plus 6.681 from the ions, or 7.862 pm/V. The estimate for d gives an error of 0.002, an error of 0.367 Å² in each atom's Raman slopes 0.135, the tests of the frequencies 0.011 and the error of ε∞ 0.049, which is 0.144 in quadrature. A slow field also strains the crystal, which adds a part that isn't included. The light's frequency is taken as zero.

The error bars are numerical, and rounded up. They leave out the functional's own error, which is usually the larger, and all effects of temperature.

## Ordering F1-2 (P1)

It stands for 17% of the polymorph at 300 K. Its modes are its own, so what follows isn't averaged with other orderings.

The modes are from r²SCAN+rVV10, and the response to a field from r²SCAN, in our DFT code.

A field changes the inverse of ε∞ by r times the field, which is the linear electro-optic effect. In a field too fast for the crystal to change its shape, r has two parts. The electrons' is −4d/n⁴ along a principal axis, from the second-harmonic tensor d that was calculated with the piezoelectricity. In pm/V, with the light's pairs xx, yy, zz, yz, xz and xy as rows and the field along x, y and z as columns, it is:

```
 0.331  -0.226  -0.080
 0.106  -0.126  -0.278
 0.048   0.116   0.572
 0.006  -0.288   0.095
-0.084   0.006   0.041
-0.231   0.105   0.006
```

The ions' part comes from modes that both carry a dipole p and have a Raman tensor R. A field E moves the mode by p·E/ω², which changes ε∞ by 4πR/V times that. The dipoles and tensors are those calculated for the infrared and Raman spectra. Each mode gives the following to r₁₁, the largest entry of the whole, and to its own largest entry, in pm/V:

| cm⁻¹ | Symmetry | Size of p (e/√amu) | Size of R (Å²/√amu) | To r₁₁ | Its largest |
| --- | --- | --- | --- | --- | --- |
| 58.3 | A | 0.1071 | 0.496 | -0.1061 | 0.2132 |
| 68.8 | A | 0.1644 | 0.308 | 0.0768 | 0.2165 |
| 72.8 | A | 0.1918 | 0.353 | 0.2154 | 0.2154 |
| 77.6 | A | 0.1239 | 0.622 | -0.0574 | 0.2970 |
| 84.9 | A | 0.1088 | 0.470 | -0.0112 | 0.1183 |
| 87.1 | A | 0.1407 | 0.638 | 0.0444 | 0.2809 |
| 92.6 | A | 0.1439 | 0.407 | 0.0417 | 0.0871 |
| 96.0 | A | 0.1389 | 0.593 | -0.0071 | 0.1258 |
| 101.5 | A | 0.1116 | 0.645 | -0.0111 | 0.1021 |
| 105.1 | A | 0.0862 | 0.439 | 0.0501 | 0.0501 |
| 107.9 | A | 0.2400 | 0.930 | 0.0177 | 0.3634 |
| 111.8 | A | 0.1782 | 0.955 | 0.0846 | 0.2795 |
| 114.6 | A | 0.2848 | 0.621 | -0.1137 | 0.2578 |
| 118.3 | A | 0.3523 | 0.422 | 0.0912 | 0.2720 |
| 128.0 | A | 0.3258 | 1.635 | -0.0244 | 0.8170 |
| 133.3 | A | 0.4204 | 0.674 | 0.2403 | 0.2403 |
| 136.3 | A | 0.1927 | 0.734 | 0.0800 | 0.1061 |
| 139.8 | A | 0.1838 | 0.773 | 0.0439 | 0.1404 |
| 143.6 | A | 0.6481 | 0.570 | -0.0528 | 0.3059 |
| 151.2 | A | 0.2330 | 1.314 | 0.1106 | 0.2831 |
| 153.6 | A | 0.3001 | 0.847 | -0.0049 | 0.1678 |
| 160.4 | A | 0.3958 | 0.958 | -0.2481 | 0.2481 |
| 165.2 | A | 0.2442 | 0.568 | 0.0627 | 0.0787 |
| 168.0 | A | 0.3429 | 0.872 | -0.0660 | 0.2508 |
| 173.2 | A | 0.1226 | 0.714 | -0.0365 | 0.0571 |
| 174.7 | A | 0.4140 | 1.021 | -0.3442 | 0.3442 |
| 176.1 | A | 0.3483 | 1.037 | -0.0129 | 0.1663 |
| 180.6 | A | 0.4014 | 0.809 | -0.0204 | 0.1973 |
| 186.3 | A | 0.3989 | 0.891 | -0.0644 | 0.1132 |
| 187.1 | A | 0.4756 | 1.586 | -0.5361 | 0.5361 |
| 196.2 | A | 0.2578 | 0.982 | 0.0346 | 0.0995 |
| 199.5 | A | 0.2770 | 1.172 | -0.0144 | 0.1777 |
| 204.7 | A | 0.4006 | 1.231 | 0.0115 | 0.1559 |
| 209.0 | A | 0.3968 | 0.646 | -0.0148 | 0.1380 |
| 211.9 | A | 0.4340 | 0.983 | 0.0254 | 0.1950 |
| 217.6 | A | 0.7495 | 1.560 | 0.0694 | 0.4685 |
| 222.8 | A | 0.2910 | 1.025 | 0.0116 | 0.1012 |
| 226.1 | A | 0.3254 | 1.209 | -0.0044 | 0.0988 |
| 234.1 | A | 0.1431 | 1.461 | -0.0220 | 0.0509 |
| 237.3 | A | 0.1132 | 1.530 | 0.0041 | 0.0454 |
| 240.1 | A | 0.0614 | 1.783 | -0.0003 | 0.0418 |
| 242.2 | A | 0.4366 | 2.223 | -0.3089 | 0.3089 |
| 247.4 | A | 0.4160 | 1.455 | 0.0850 | 0.2306 |
| 252.2 | A | 0.5988 | 0.951 | -0.0974 | 0.2379 |
| 256.8 | A | 1.3258 | 2.237 | -1.1542 | 1.1542 |
| 257.6 | A | 0.4584 | 0.808 | -0.1020 | 0.1020 |
| 262.7 | A | 0.5032 | 1.246 | 0.0055 | 0.1487 |
| 266.3 | A | 0.5612 | 1.514 | -0.2056 | 0.2056 |
| 272.0 | A | 0.7895 | 1.534 | -0.0907 | 0.2139 |
| 277.0 | A | 0.1742 | 0.664 | -0.0162 | 0.0334 |
| 285.7 | A | 0.5471 | 0.952 | -0.0545 | 0.1011 |
| 286.0 | A | 0.1378 | 1.045 | -0.0024 | 0.0201 |
| 293.8 | A | 0.4499 | 0.929 | 0.0026 | 0.1127 |
| 295.5 | A | 0.2593 | 1.523 | 0.0078 | 0.0798 |
| 299.9 | A | 0.4130 | 2.313 | -0.0286 | 0.1904 |
| 306.4 | A | 0.4799 | 1.595 | -0.0896 | 0.0896 |
| 309.4 | A | 0.1969 | 2.073 | -0.0414 | 0.0632 |
| 322.4 | A | 0.2809 | 2.230 | 0.0619 | 0.0834 |
| 323.9 | A | 0.4184 | 1.997 | 0.0624 | 0.0986 |
| 330.3 | A | 0.8760 | 0.833 | 0.0002 | 0.1275 |
| 333.5 | A | 0.4719 | 1.469 | -0.0306 | 0.1163 |
| 337.5 | A | 0.4109 | 2.149 | 0.0203 | 0.1416 |
| 342.3 | A | 0.1759 | 1.606 | -0.0077 | 0.0305 |
| 344.9 | A | 0.1566 | 1.128 | -0.0168 | 0.0202 |
| 351.1 | A | 0.3665 | 1.296 | -0.0119 | 0.0427 |
| 356.3 | A | 0.3280 | 1.269 | -0.0003 | 0.0504 |
| 370.0 | A | 0.5455 | 1.879 | -0.0005 | 0.1029 |
| 373.5 | A | 0.3153 | 2.181 | 0.0027 | 0.0614 |
| 375.3 | A | 0.1508 | 1.331 | 0.0069 | 0.0181 |
| 381.3 | A | 0.7374 | 2.202 | 0.0520 | 0.2167 |
| 384.3 | A | 0.3987 | 1.293 | -0.0009 | 0.0623 |
| 386.3 | A | 0.2715 | 2.649 | 0.0441 | 0.1179 |
| 395.6 | A | 0.3828 | 3.400 | -0.1424 | 0.1424 |
| 404.2 | A | 0.3659 | 2.630 | 0.0045 | 0.0929 |
| 408.9 | A | 0.3093 | 2.936 | 0.0013 | 0.1006 |
| 415.0 | A | 0.6296 | 2.176 | -0.0008 | 0.1669 |
| 417.8 | A | 0.3886 | 2.219 | -0.0422 | 0.0635 |
| 422.9 | A | 0.3438 | 1.618 | -0.0037 | 0.0701 |
| 427.5 | A | 0.5181 | 1.392 | 0.0053 | 0.0868 |
| 439.7 | A | 0.6342 | 1.085 | -0.0413 | 0.0413 |
| 442.8 | A | 0.6433 | 2.243 | -0.0474 | 0.0998 |
| 448.3 | A | 0.4423 | 3.565 | 0.0167 | 0.1183 |
| 450.7 | A | 0.2102 | 2.076 | 0.0028 | 0.0624 |
| 478.5 | A | 0.4022 | 4.608 | -0.0097 | 0.1508 |
| 484.1 | A | 1.1597 | 2.189 | -0.2958 | 0.2958 |
| 486.7 | A | 0.5131 | 3.087 | 0.0054 | 0.1212 |
| 501.7 | A | 0.4744 | 3.824 | -0.0577 | 0.1760 |
| 509.8 | A | 0.4685 | 1.961 | 0.0281 | 0.0862 |
| 513.7 | A | 0.7216 | 1.088 | -0.0360 | 0.0515 |
| 532.5 | A | 1.3098 | 1.750 | 0.0083 | 0.1620 |
| 544.0 | A | 0.6846 | 1.230 | -0.0042 | 0.0627 |
| 590.7 | A | 0.5622 | 3.655 | 0.0038 | 0.1110 |
| 622.4 | A | 0.6709 | 2.718 | -0.0031 | 0.0922 |
| 624.7 | A | 1.0651 | 4.350 | 0.0524 | 0.2506 |
| 655.9 | A | 1.8741 | 6.387 | -0.7308 | 0.7308 |
| 675.0 | A | 0.5066 | 4.147 | 0.0326 | 0.0931 |
| 713.0 | A | 0.8107 | 5.035 | 0.0542 | 0.1676 |
| 726.7 | A | 1.3667 | 2.487 | -0.0305 | 0.1693 |
| 741.8 | A | 1.2923 | 3.853 | 0.0612 | 0.1510 |
| 751.2 | A | 1.4985 | 3.622 | -0.0088 | 0.2024 |
| 757.7 | A | 1.2317 | 6.402 | 0.0067 | 0.3457 |
| 794.3 | A | 1.0608 | 4.091 | -0.0250 | 0.1455 |
| 803.3 | A | 1.6188 | 4.478 | 0.0063 | 0.1530 |
| 824.0 | A | 0.6944 | 5.669 | 0.0462 | 0.0672 |
| 831.6 | A | 0.5567 | 3.179 | 0.0068 | 0.0435 |
| 851.8 | A | 0.9870 | 6.488 | 0.1830 | 0.1830 |
| 856.6 | A | 1.1317 | 4.058 | 0.0677 | 0.0911 |
| 874.9 | A | 1.2061 | 7.439 | -0.0199 | 0.2629 |
| 880.2 | A | 0.3409 | 13.175 | -0.0200 | 0.0868 |
| 891.3 | A | 0.7572 | 1.059 | 0.0140 | 0.0149 |
| 893.8 | A | 0.3774 | 2.891 | 0.0127 | 0.0218 |
| 895.7 | A | 0.4112 | 5.752 | -0.0268 | 0.0466 |
| 932.4 | A | 0.5853 | 4.168 | -0.0052 | 0.0594 |
| 943.9 | A | 0.1660 | 1.468 | 0.0000 | 0.0065 |
| 959.4 | A | 0.3337 | 10.875 | 0.0240 | 0.0729 |
| 967.6 | A | 0.3595 | 5.906 | 0.0039 | 0.0454 |
| 1015.6 | A | 0.5878 | 7.640 | 0.0161 | 0.0901 |

Together with the electrons' part, the tensor at zero strain is:

```
-2.923  -1.006   0.571
 0.566   1.142  -0.858
-1.565   0.545   1.797
-0.429  -0.837  -0.191
 0.495   0.017  -0.254
-0.160   0.571   0.022
```

So r₁₁ is 0.331 from the electrons plus -3.253 from the ions, or -2.923 pm/V. The estimate for d gives an error of 0.001, an error of 0.495 Å² in each atom's Raman slopes 0.197, the tests of the frequencies 0.006 and the error of ε∞ 0.023, which is 0.198 in quadrature. A slow field also strains the crystal, which adds a part that isn't included. The light's frequency is taken as zero.

The error bars are numerical, and rounded up. They leave out the functional's own error, which is usually the larger, and all effects of temperature.
